# A search for the first reaction for F1-1: K2TlAgHg2Sb6O18

Its self-consistent runs, the preliminary ones and those for corrections included. Energies and band edges depend on the cutoff and k-points, and different programs and functionals share no zero
| Program | Functional | Cutoff (eV) | Cell | Å³/atom | k-points | Energy (eV) | Pressure (GPa) | Largest force (eV/Å) |
| --- | --- | --- | --- | --- | --- | --- | --- | --- |
| VASP | r2scan+rvv10 (spin) | 500 | Ag6Hg2 | 18.303 | 9 | −209.60367 |  | 0.0257 |
| VASP | r2scan+rvv10 | 600 | Ag6Hg2 | 17.900 | 12 | −210.14718 | 0.044 | 0.0015 |
| VASP | r2scan+rvv10 (spin) | 500 | Ag6Hg2 | 17.900 | 24 | −209.84888 |  | 0.0393 |
| VASP | r2scan+rvv10 | 500 | Ag6Hg2 | 17.900 | 24 | −209.84888 |  | 0.0334 |
| VASP | r2scan+rvv10 | 600 | Ag6Hg2 | 17.900 | 40 | −209.99710 | 0.100 | 0.0469 |
| VASP | r2scan+rvv10 (spin) | 500 | Hg4Sb4O14 | 12.825 | 3 | −403.93279 |  | 0.0116 |
| VASP | r2scan+rvv10 | 600 | Hg4Sb4O14 | 12.697 | 3 | −403.98302 | −0.025 | 0.0071 |
| VASP | r2scan+rvv10 | 600 | Hg4Sb4O14 | 12.697 | 8 | −403.99378 | 0.045 | 0.0056 |
| VASP | r2scan+rvv10 | 600 | Hg4Sb4O14 | 12.697 | 8 | −403.99379 | 0.044 | 0.0058 |
| VASP | r2scan+rvv10 (spin) | 500 | K2Sb10O26 | 13.187 | 7 | −481.03727 |  | 0.1087 |
| VASP | r2scan+rvv10 | 600 | K2Sb10O26 | 13.044 | 5 | −481.06710 | 0.128 | 0.0309 |
| VASP | r2scan+rvv10 | 600 | K2Sb10O26 | 13.044 | 22 | −481.07710 | 0.097 | 0.0226 |
| VASP | r2scan+rvv10 (spin) | 500 | K12Sb12O36 | 14.912 | 4 | −719.39823 |  | 0.0498 |
| VASP | r2scan+rvv10 | 600 | K12Sb12O36 | 14.712 | 2 | −719.47347 | 0.076 | 0.0166 |
| VASP | r2scan+rvv10 | 600 | K12Sb12O36 | 14.712 | 6 | −719.48728 | −0.084 | 0.0076 |
| VASP | r2scan+rvv10 (spin) | 500 | Tl2Sb2O6 | 18.069 | 8 | −204.62091 |  | 0.0560 |
| VASP | r2scan+rvv10 | 600 | Tl2Sb2O6 | 17.316 | 5 | −204.64824 | 0.068 | 0.0054 |
| VASP | r2scan+rvv10 | 600 | Tl2Sb2O6 | 17.316 | 35 | −204.64896 | 0.049 | 0.0064 |
| VASP | r2scan+rvv10 (spin) | 500 | Sb4O8 | 12.907 | 13 | −166.10136 |  | 0.0462 |
| VASP | r2scan+rvv10 | 600 | Sb4O8 | 12.714 | 12 | −166.12667 | −0.065 | 0.0104 |
| VASP | r2scan+rvv10 | 600 | Sb4O8 | 12.714 | 42 | −166.12369 | −0.063 | 0.0106 |
| VASP | r2scan+rvv10 (spin) | 500 | K8Ag4Sb12O36 | 14.508 | 4 | −748.96908 |  | 0.1043 |
| VASP | r2scan+rvv10 | 600 | K8Ag4Sb12O36 | 14.277 | 2 | −749.11025 | 0.011 | 0.0065 |
| VASP | r2scan+rvv10 | 600 | K8Ag4Sb12O36 | 14.277 | 6 | −749.13553 | 0.001 | 0.0111 |
| VASP | r2scan+rvv10 | 600 | O1H2 | 650.000 | 1 | −15.06425 | −0.002 | 0.0013 |
| VASP | r2scan+rvv10 | 600 | O1H2 | 650.000 | 1 | −15.06426 | −0.002 | 0.0012 |
| VASP | r2scan+rvv10 (spin) | 500 | H24O12 | 7.553 | 6 | −189.25167 |  | 0.1471 |
| VASP | r2scan+rvv10 | 600 | H24O12 | 7.623 | 6 | −189.36404 | 0.038 | 0.0118 |
| VASP | r2scan+rvv10 | 600 | H24O12 | 7.623 | 16 | −189.36405 | −0.232 | 0.0119 |
| VASP | r2scan+rvv10 (spin) | 500 | H24O12 | 7.799 | 6 | −189.14530 |  | 0.1302 |
| VASP | r2scan+rvv10 | 600 | H24O12 | 7.701 | 6 | −189.29032 | 0.011 | 0.0062 |
| VASP | r2scan+rvv10 | 600 | H24O12 | 7.701 | 18 | −189.29003 | −0.193 | 0.0065 |
| VASP | r2scan+rvv10 (spin) | 500 | H8O4 | 6.227 | 12 | −63.04217 |  | 0.1829 |
| VASP | r2scan+rvv10 | 600 | H8O4 | 6.064 | 12 | −63.09340 | 0.126 | 0.0226 |
| VASP | r2scan+rvv10 | 600 | H8O4 | 6.064 | 40 | −63.09294 | −0.169 | 0.0225 |
| VASP | r2scan+rvv10 (spin) | 500 | K2Sb2H8O10 | 11.060 | 14 | −183.24763 |  | 0.1736 |
| VASP | r2scan+rvv10 | 600 | K2Sb2H8O10 | 10.318 | 7 | −183.43457 | −0.040 | 0.0314 |
| VASP | r2scan+rvv10 | 600 | K2Sb2H8O10 | 10.302 | 7 | −183.43505 | −0.025 | 0.0156 |
| VASP | r2scan+rvv10 | 600 | K2Sb2H8O10 | 10.302 | 50 | −183.43655 | −0.075 | 0.0140 |
| VASP | r2scan+rvv10 (spin) | 500 | Ag8Hg3 | 18.449 | 12 | −296.10036 |  | 0.0938 |
| VASP | r2scan+rvv10 | 600 | Ag8Hg3 | 17.993 | 18 | −296.23884 | −0.061 | 0.0086 |
| VASP | r2scan+rvv10 (spin) | 500 | Ag8Hg3 | 17.993 | 41 | −295.89246 |  | 0.0795 |
| VASP | r2scan+rvv10 | 500 | Ag8Hg3 | 17.993 | 41 | −295.89246 |  | 0.0801 |
| VASP | r2scan+rvv10 | 600 | Ag8Hg3 | 17.993 | 69 | −296.16131 | 0.294 | 0.0741 |
| VASP | r2scan+rvv10 | 600 | Ag8Hg3 | 18.043 | 69 | −296.21779 | −0.014 | 0.0024 |
